# Fermi surface and conduction: SiMo3H22, polymorph S3

The nominal charges in SiMo3H22 are Si +4, Mo +6 and H -1.

The Fermi surface of state S3, which stands for 100% of the polymorph at 300 K (VASP, r²SCAN without spin polarisation or U; no spin–orbit coupling; BoltzTraP2; directions are Cartesian; ± is the change on a mesh twice as coarse)
| Quantity at 300 K | Value |
| --- | --- |
| Bands that are partly filled | 2 |
| The widest one's width (eV) | 0.91 |
| States per eV and atom | 0.106 ± 0.004 |
| Mean σ/τ (10¹⁹ S/(m s)) | 2.9 ± 0.5 |
| Unscreened plasma energy along (0.00, 0.00, 1.00) (eV) | under 0.01 |
| Unscreened plasma energy along (0.00, 1.00, 0.00) (eV) | 1.32 ± 0.16 |
| Unscreened plasma energy along (1.00, 0.00, 0.00) (eV) | 1.60 ± 0.11 |
| Root mean square speed (10⁶ m/s) | 0.23 |
| Resistivity times free path, for grains side by side (10⁻¹⁶ Ω m²) | 93 ± 7 |
| Seebeck coefficient with one time between collisions (μV/K) | −1 ± 8 |

Conditions
With the bands that adjoin them, those at the Fermi level span at least 4.1 eV. A large cell folds its bands, so one band's width doesn't show that the electrons are localised. The crystal conducts over twenty times worse along (0.00, 0.00, 1.00) than across it, so band transport hardly applies that way.

Wall time and hardware
VASP, r²SCAN, the density and the bands on the dense mesh, with their sums; 52 atoms; 3634 s on 16 CPUs (AMD EPYC)
